# Molecular dynamics: survival, melting and thermal motion: Fe5Pd4O2F14, polymorph S8

The nominal charges in Fe5Pd4O2F14 are Fe +2, Pd +2, O -2 and F -1.

Heating polymorph S8 at 20 K/ps and zero pressure in the learned potential (450 atoms, classical nuclei, and no surface, so a crystal superheats); ± is the standard error over runs, or half the step between readings if larger
run   mean order stays under 0.25 (K)  all atoms flow (K)  run ended (K)
1     1600                             1600                1800, flowing
2     1640                             1640                1800, flowing
3     1640                             1680                1840, flowing
mean  1627 ± 20                        1640 ± 23

The melt less the crystal, both at 1160 K; ± is from five blocks of 8 ps in all, doubled for their correlation, and leaves out slower swings of the melt, which may not have settled in so short a run
enthalpy, the heat of melting (meV/atom)  109 ± 8
change of volume (Å³/atom)                -0.13 ± 0.12

A slab of the crystal beside its melt, which began as a third of the box, 40 ps at each temperature after 4 ps of settling; the rise is between the run's first and last 6 ps, so it misses what melted sooner and can be small where the slab has gone; ± is from the enthalpy's scatter, allowing for its correlation; only growth shows that a run is below the melting point, since a slab can stand this long above it
T (K)  enthalpy's rise (% of the heat of melting)  slab's atoms still in place, steadiest element (%)  melt on the lattice (%)
920    -11 ± 3                                     97                                                  7 to 6
1030   -14 ± 3                                     97                                                  9 to 7
1150   -1 ± 3                                      85                                                  10 to 7
1260   30 ± 6                                      47                                                  7 to 4
1380   25 ± 6                                      2                                                   6 to 4
1490   11 ± 5                                      1                                                   5 to 6

Fixed temperatures, 50 ps each; ± is from five blocks; the enthalpy is from the crystal at rest; order is 1 at rest, and falls to 0 in a liquid but also where whole layers slide or groups turn; moves are over the last 40 ps, after settling; relaxed is the last frame at 0 K against the start
T set (K)  found (K)  enthalpy (meV/atom)  V (Å³/atom)     mean order  elements' order  atoms beyond 2 Å, 6 Å (%)  relaxed (meV/atom)
300        300        78.9 ± 0.8           14.499 ± 0.022  0.98        0.98 to 0.99     0, 0                       0.0
500        496        132.0 ± 1.3          14.714 ± 0.023  0.95        0.94 to 0.97     0, 0                       1.0
725        729        194.6 ± 2.1          14.819 ± 0.010  0.87        0.81 to 0.94     0, 0                       1.6
950        958        258.7 ± 1.4          14.917 ± 0.014  0.83        0.78 to 0.93     0, 0                       1.6
1150       1150       313.7 ± 1.7          14.952 ± 0.005  0.83        0.77 to 0.93     0, 0                       1.1

Straight lines through the runs set at 300, 500, 725, 950 and 1150 K, against the temperatures found
volume expansion (10⁻⁶/K)  35 ± 6
heat capacity (k/atom)     3.20 ± 0.02

Motion with no defects put in: the thermal factor B at 300 K, which is 8π² times an atom's variance along one direction, among those that kept to one site; and the moves from start to end of 40 ps at 1150 K; D is an upper limit where under two atoms went 6 Å
element  B (Å²)       atoms in B  atoms beyond 2 Å  beyond 6 Å  D (cm²/s)
O        0.64 ± 0.01  36          0 of 36           0           not resolved
F        1.44 ± 0.02  252         0 of 252          0           not resolved
Fe       0.49 ± 0.01  90          0 of 90           0           not resolved
Pd       0.57 ± 0.01  72          0 of 72           0           not resolved

Configurations for which the potential warned that its answers are less reliable, which the errors here leave out
in                              share (%)
the heating                     73
the runs beside the melt        68
the runs at fixed temperatures  92

Wall time and hardware
Molecular dynamics (heating, beside the melt, fixed temperatures) in the learned potential, 450 to 1350 atoms, 411868 configurations: 2452 s on one NVIDIA H100 shared with up to 1 other run
